# Searches of neighbouring compositions: K2Ti3Al4SN8

DFT here is VASP in r²SCAN+rVV10. “The potential” is a learned interatomic potential.

KTi4N5, as DFT relaxed it:
R-3m; a 3.019, b 3.019, c 81.444, α 90.0, β 90.0, γ 120.0
K 6c 0.333 0.667 0.720
Ti 6c 0.667 0.333 0.878
Ti 6c 0.000 0.000 0.848
Ti 6c 0.667 0.333 0.683
Ti 6c 0.000 0.000 0.758
N 3b 0.667 0.333 0.833
N 3a 0.000 0.000 0.000
N 6c 0.333 0.667 0.774
N 6c 0.667 0.333 0.921
N 6c 0.000 0.000 0.804
N 6c 0.333 0.667 0.972
K has 6 N at 2.73–2.74 Å; Ti has 6 N at 1.98–2.20 Å; Ti–Ti contacts of 2.94–3.02 Å.

The relaxation of KTi4N5 on the coarser k-mesh, printed by the script:
step   energy/eV  volume/Å³  force/(eV/Å)  pressure/GPa  cycles
   1  -259.44443    213.499        0.1647         0.736      90
   2  -259.45129    214.413         0.024        -0.044      15
   3  -259.45118    214.353        0.0031        -0.019      19
   4  -259.46209    214.353        0.0945        -0.061      36
   5  -259.46236    214.266        0.0114         0.066      16

VASP's OSZICAR for KTi4N5, on the final 13×13×2 k-mesh:
       N       E                     dE             d eps       ncg     rms          rms(c)
DAV:   1     0.424298973583E+04    0.42430E+04   -0.75682E+04 23661   0.205E+03
DAV:   2     0.528549155726E+03   -0.37144E+04   -0.35484E+04 34398   0.137E+03
DAV:   3    -0.273975976020E+03   -0.80253E+03   -0.74909E+03 41247   0.742E+02
DAV:   4    -0.406780028302E+03   -0.13280E+03   -0.12386E+03 42129   0.317E+02
DAV:   5    -0.426153394101E+03   -0.19373E+02   -0.18850E+02 42336   0.889E+01
DAV:   6    -0.429709450085E+03   -0.35561E+01   -0.34756E+01 42336   0.422E+01    0.665E+01
DAV:   7    -0.316381964993E+03    0.11333E+03   -0.21593E+01 38250   0.411E+01    0.492E+01
DAV:   8    -0.272105022087E+03    0.44277E+02   -0.11450E+02 39213   0.541E+01    0.263E+01
DAV:   9    -0.263433626702E+03    0.86714E+01   -0.47179E+01 41580   0.380E+01    0.149E+01
DAV:  10    -0.260591463702E+03    0.28422E+01   -0.16979E+01 42300   0.249E+01    0.116E+01
DAV:  11    -0.259286059625E+03    0.13054E+01   -0.12707E+01 39816   0.214E+01    0.885E+00
DAV:  12    -0.261045159456E+03   -0.17591E+01   -0.74398E+00 39222   0.288E+01    0.945E+00
DAV:  13    -0.260535906553E+03    0.50925E+00   -0.16106E+00 38601   0.898E+00    0.890E+00
DAV:  14    -0.259192241957E+03    0.13437E+01   -0.44380E+00 38511   0.145E+01    0.600E+00
DAV:  15    -0.259704466678E+03   -0.51222E+00   -0.35351E+00 39816   0.117E+01    0.512E+00
DAV:  16    -0.259655846258E+03    0.48620E-01   -0.28806E+00 38232   0.135E+01    0.342E+00
DAV:  17    -0.259558949707E+03    0.96897E-01   -0.92652E-01 37836   0.718E+00    0.201E+00
DAV:  18    -0.259532134859E+03    0.26815E-01   -0.34627E-01 39069   0.596E+00    0.161E+00
DAV:  19    -0.259613264919E+03   -0.81130E-01   -0.11114E+00 39681   0.840E+00    0.247E+00
DAV:  20    -0.259575238276E+03    0.38027E-01   -0.23936E-01 39942   0.353E+00    0.225E+00
DAV:  21    -0.259579460514E+03   -0.42222E-02   -0.27730E-02 39240   0.118E+00    0.232E+00
DAV:  22    -0.259584734170E+03   -0.52737E-02   -0.83874E-03 41040   0.553E-01    0.240E+00
DAV:  23    -0.259579540987E+03    0.51932E-02   -0.22357E-03 38250   0.395E-01    0.236E+00
DAV:  24    -0.259550380529E+03    0.29160E-01   -0.16216E-01 37107   0.343E+00    0.210E+00
DAV:  25    -0.259533044818E+03    0.17336E-01   -0.75869E-02 39231   0.272E+00    0.187E+00
DAV:  26    -0.259526896403E+03    0.61484E-02   -0.17767E-02 37953   0.103E+00    0.168E+00
DAV:  27    -0.259483499443E+03    0.43397E-01   -0.90846E-02 38898   0.206E+00    0.810E-01
DAV:  28    -0.259483934033E+03   -0.43459E-03   -0.28215E-02 39267   0.131E+00    0.999E-01
DAV:  29    -0.259477932152E+03    0.60019E-02   -0.16699E-02 39213   0.107E+00    0.703E-01
DAV:  30    -0.259473686532E+03    0.42456E-02   -0.15977E-02 38394   0.947E-01    0.380E-01
DAV:  31    -0.259472674928E+03    0.10116E-02   -0.69678E-03 39420   0.618E-01    0.255E-01
DAV:  32    -0.259472911260E+03   -0.23633E-03   -0.16582E-03 37935   0.383E-01    0.262E-01
DAV:  33    -0.259471898464E+03    0.10128E-02   -0.17635E-02 40437   0.110E+00    0.242E-01
DAV:  34    -0.259472334675E+03   -0.43621E-03   -0.50656E-03 38853   0.552E-01    0.324E-01
DAV:  35    -0.259472458937E+03   -0.12426E-03   -0.96280E-04 40221   0.210E-01    0.347E-01
DAV:  36    -0.259472488935E+03   -0.29998E-04   -0.15811E-04 29259   0.855E-02    0.352E-01
DAV:  37    -0.259472679219E+03   -0.19028E-03   -0.20094E-04 31716   0.840E-02    0.385E-01
DAV:  38    -0.259472479955E+03    0.19926E-03   -0.10152E-04 25164   0.108E-01    0.363E-01
DAV:  39    -0.259471904387E+03    0.57557E-03   -0.10433E-03 36072   0.317E-01    0.254E-01
DAV:  40    -0.259471889145E+03    0.15242E-04   -0.36785E-04 34389   0.118E-01    0.248E-01
DAV:  41    -0.259471887319E+03    0.18258E-05   -0.35623E-05 25947   0.492E-02
   1 F= -.25947189E+03 E0= -.25946333E+03  d E =-.171059E-01

KTi3N4, as DFT relaxed it:
R-3m; a 3.027, b 3.027, c 66.873, α 90.0, β 90.0, γ 120.0
K 6c 0.000 0.000 0.935
Ti 6c 0.333 0.667 0.851
Ti 6c 0.667 0.333 0.889
Ti 6c 0.000 0.000 0.686
N 6c 0.333 0.667 0.903
N 6c 0.333 0.667 0.797
N 3b 0.667 0.333 0.833
N 6c 0.667 0.333 0.966
N 3a 0.000 0.000 0.000
K has 6 N at 2.73–2.74 Å; Ti has 6 N at 1.98–2.20 Å; Ti–Ti contacts of 2.93–3.03 Å.

The relaxation of KTi3N4 on the coarser k-mesh, printed by the script:
step   energy/eV  volume/Å³  force/(eV/Å)  pressure/GPa  cycles
   1  -203.56873    176.158        0.1794         0.604      16
   2  -203.57241    176.861        0.0213         0.019      20
   3  -203.57245    176.875        0.0018        -0.017      21

VASP's OSZICAR for KTi3N4, on the final 13×13×2 k-mesh:
       N       E                     dE             d eps       ncg     rms          rms(c)
DAV:   1    -0.205586316005E+03   -0.20559E+03   -0.15983E+01 28776   0.304E+01    0.739E+00
DAV:   2    -0.305030278959E+03   -0.99444E+02   -0.23021E+02 31744   0.680E+01    0.655E+01
DAV:   3    -0.203267847760E+03    0.10176E+03   -0.20273E+02 32688   0.742E+01    0.467E+00
DAV:   4    -0.203637058507E+03   -0.36921E+00   -0.65640E+00 29752   0.195E+01    0.304E+00
DAV:   5    -0.203562167110E+03    0.74891E-01   -0.13864E+00 32224   0.861E+00    0.197E+00
DAV:   6    -0.203536216972E+03    0.25950E-01   -0.48260E-01 31456   0.437E+00    0.119E+00
DAV:   7    -0.203558962169E+03   -0.22745E-01   -0.44324E-01 31280   0.227E+00    0.833E-01
DAV:   8    -0.203565221774E+03   -0.62596E-02   -0.22678E-01 31648   0.173E+00    0.455E-01
DAV:   9    -0.203570158586E+03   -0.49368E-02   -0.14701E-01 32040   0.169E+00    0.192E-01
DAV:  10    -0.203573779932E+03   -0.36213E-02   -0.40461E-02 30712   0.916E-01    0.124E-01
DAV:  11    -0.203578925941E+03   -0.51460E-02   -0.39417E-02 31672   0.333E-01    0.108E-01
DAV:  12    -0.203580476619E+03   -0.15507E-02   -0.22775E-02 30544   0.260E-01    0.746E-02
DAV:  13    -0.203580972933E+03   -0.49631E-03   -0.88343E-03 26056   0.180E-01    0.467E-02
DAV:  14    -0.203581196831E+03   -0.22390E-03   -0.33518E-03 25584   0.979E-02    0.413E-02
DAV:  15    -0.203581216471E+03   -0.19640E-04   -0.11401E-03 19152   0.603E-02    0.370E-02
DAV:  16    -0.203580968489E+03    0.24798E-03   -0.63266E-04 23864   0.150E-01    0.274E-02
DAV:  17    -0.203580919185E+03    0.49304E-04   -0.29732E-04 24920   0.813E-02    0.214E-02
DAV:  18    -0.203580906703E+03    0.12482E-04   -0.87530E-05 22808   0.521E-02    0.189E-02
DAV:  19    -0.203580860669E+03    0.46034E-04   -0.40253E-05 17600   0.565E-02    0.158E-02
DAV:  20    -0.203580813471E+03    0.47198E-04   -0.97803E-05 23368   0.885E-02    0.956E-03
DAV:  21    -0.203580811089E+03    0.23822E-05   -0.53147E-05 24272   0.480E-02    0.504E-03
DAV:  22    -0.203580808030E+03    0.30588E-05   -0.43414E-06 15032   0.311E-02
   1 F= -.20358081E+03 E0= -.20357403E+03  d E =-.135503E-01

Ti7N8, as DFT relaxed it:
C2/m; a 10.271, b 5.947, c 5.129, α 90.0, β 109.7, γ 90.0
Ti 2c 0.000 0.000 0.500
Ti 4f 0.250 0.750 0.500
Ti 4g 0.000 0.258 0.000
Ti 4i 0.759 0.500 0.028
N 4i 0.871 0.500 0.761
N 4i 0.376 0.500 0.749
N 8j 0.129 0.760 0.758
Ti has 6 N at 2.02–2.13 Å; Ti–Ti contacts of 2.87–3.03 Å.

The relaxation of Ti7N8 on the coarser k-mesh, printed by the script:
step   energy/eV  volume/Å³  force/(eV/Å)  pressure/GPa  cycles
   1  -205.19438    146.748        0.0911          1.25      16
   2  -205.19757    147.505        0.0124        -0.027      14

VASP's OSZICAR for Ti7N8, on the final 7×7×7 k-mesh:
       N       E                     dE             d eps       ncg     rms          rms(c)
DAV:   1    -0.205402351867E+03   -0.20540E+03   -0.44136E+00 27584   0.239E+01    0.287E+00
DAV:   2    -0.205237044953E+03    0.16531E+00   -0.93425E-01 28648   0.151E+01    0.127E+00
DAV:   3    -0.205222948909E+03    0.14096E-01   -0.21325E-01 29424   0.667E+00    0.683E-01
DAV:   4    -0.205222906738E+03    0.42171E-04   -0.42858E-02 29592   0.247E+00    0.387E-01
DAV:   5    -0.205224943669E+03   -0.20369E-02   -0.15826E-02 29656   0.120E+00    0.181E-01
DAV:   6    -0.205224922111E+03    0.21558E-04   -0.44900E-03 29528   0.810E-01    0.807E-02
DAV:   7    -0.205225128631E+03   -0.20652E-03   -0.36949E-03 29992   0.458E-01    0.877E-02
DAV:   8    -0.205225052087E+03    0.76544E-04   -0.90199E-04 29552   0.292E-01    0.316E-02
DAV:   9    -0.205225067931E+03   -0.15843E-04   -0.45246E-04 29584   0.148E-01    0.149E-02
DAV:  10    -0.205225071678E+03   -0.37475E-05   -0.10690E-04 19376   0.760E-02    0.279E-03
DAV:  11    -0.205225075141E+03   -0.34628E-05   -0.40645E-05 16256   0.439E-02
   1 F= -.20522508E+03 E0= -.20521623E+03  d E =-.176932E-01

Ti5N6, as DFT relaxed it:
P-1; a 5.943, b 6.565, c 6.644, α 72.7, β 76.8, γ 63.8
Ti 2i 0.546 0.072 0.162
Ti 2i 0.621 0.257 0.498
Ti 2i 0.294 0.577 0.157
Ti 2i 0.882 0.743 0.490
Ti 2i 0.037 0.117 0.155
N 2i 0.749 0.497 0.511
N 2i 0.076 0.161 0.835
N 1f 0.500 0.000 0.500
N 1b 0.000 0.000 0.500
N 2i 0.662 0.329 0.168
N 2i 0.189 0.314 0.188
N 2i 0.398 0.846 0.164
Ti has 6 N at 1.95–2.19 Å; Ti–Ti contacts of 2.82–3.04 Å.

The relaxation of Ti5N6 on the coarser k-mesh, printed by the script:
step   energy/eV  volume/Å³  force/(eV/Å)  pressure/GPa  cycles
   1  -298.01787    219.601        0.1259         0.966      15
   2  -298.02464    220.583        0.0291         0.004      12

VASP's OSZICAR for Ti5N6, on the final 6×6×5 k-mesh:
       N       E                     dE             d eps       ncg     rms          rms(c)
DAV:   1    -0.298247132322E+03   -0.29825E+03   -0.63156E+00 35744   0.233E+01    0.323E+00
DAV:   2    -0.298011162529E+03    0.23597E+00   -0.12932E+00 37920   0.146E+01    0.123E+00
DAV:   3    -0.298013796136E+03   -0.26336E-02   -0.30280E-01 39160   0.649E+00    0.747E-01
DAV:   4    -0.298015569966E+03   -0.17738E-02   -0.65901E-02 38736   0.226E+00    0.445E-01
DAV:   5    -0.298018624226E+03   -0.30543E-02   -0.25419E-02 39368   0.123E+00    0.199E-01
DAV:   6    -0.298018602973E+03    0.21253E-04   -0.73901E-03 38536   0.764E-01    0.844E-02
DAV:   7    -0.298018963382E+03   -0.36041E-03   -0.51192E-03 38720   0.438E-01    0.959E-02
DAV:   8    -0.298018903277E+03    0.60104E-04   -0.13021E-03 37344   0.274E-01    0.396E-02
DAV:   9    -0.298018923545E+03   -0.20267E-04   -0.63496E-04 38584   0.146E-01    0.986E-03
DAV:  10    -0.298018937263E+03   -0.13718E-04   -0.16280E-04 21832   0.595E-02    0.356E-03
DAV:  11    -0.298018943673E+03   -0.64100E-05   -0.72173E-05 19560   0.433E-02    0.145E-03
DAV:  12    -0.298018946752E+03   -0.30791E-05   -0.33745E-05 18840   0.347E-02
   1 F= -.29801895E+03 E0= -.29800634E+03  d E =-.252036E-01

Ti2SN2, as DFT relaxed it:
P63/mmc; a 3.381, b 3.381, c 12.079, α 90.0, β 90.0, γ 120.0
Ti 4f 0.333 0.667 0.600
S 2b 0.000 0.000 0.250
N 4f 0.667 0.333 0.568
Ti has 7 S/N at 1.99–2.66 Å.

The relaxation of Ti2SN2 on the coarser k-mesh, printed by the script:
step   energy/eV  volume/Å³  force/(eV/Å)  pressure/GPa  cycles
   1  -127.93736     120.98        0.5476        -0.711       9
   2  -127.97335    119.085        0.1026         0.576      11
   3    -127.976    119.606        0.0046        -0.041      11

VASP's OSZICAR for Ti2SN2, on the final 11×11×3 k-mesh:
       N       E                     dE             d eps       ncg     rms          rms(c)
DAV:   1    -0.128396687551E+03   -0.12840E+03   -0.42063E+00  6592   0.278E+01    0.425E+00
DAV:   2    -0.128008112366E+03    0.38858E+00   -0.14709E+00  6648   0.229E+01    0.168E+00
DAV:   3    -0.127974104945E+03    0.34007E-01   -0.18115E-01  6304   0.763E+00    0.724E-01
DAV:   4    -0.127978673352E+03   -0.45684E-02   -0.53213E-02  7144   0.166E+00    0.349E-01
DAV:   5    -0.127976821742E+03    0.18516E-02   -0.23713E-02  6976   0.143E+00    0.281E-01
DAV:   6    -0.127976222003E+03    0.59974E-03   -0.49267E-03  6744   0.860E-01    0.685E-02
DAV:   7    -0.127976191482E+03    0.30521E-04   -0.33894E-04  5784   0.274E-01    0.141E-02
DAV:   8    -0.127976196486E+03   -0.50039E-05   -0.55300E-05  5608   0.842E-02    0.347E-03
DAV:   9    -0.127976197197E+03   -0.71092E-06   -0.64411E-06  3928   0.378E-02
   1 F= -.12797620E+03 E0= -.12797575E+03  d E =-.897595E-03

KTi2N3, as DFT relaxed it:
Cmcm; a 10.170, b 7.331, c 4.198, α 90.0, β 90.0, γ 90.0
K 4c 0.000 0.378 0.750
Ti 8g 0.677 0.359 0.750
N 8g 0.718 0.371 0.250
N 4c 0.000 0.191 0.250
K has 4 N at 2.51–2.87 Å; Ti has 5 N at 1.84–2.14 Å; Ti–Ti contacts of 2.94–3.03 Å.

The relaxation of KTi2N3 on the coarser k-mesh, printed by the script:
step   energy/eV  volume/Å³  force/(eV/Å)  pressure/GPa  cycles
   1  -146.24006    159.698        0.2726        -2.646      10
   2   -146.3129    156.966        0.0489         -0.39      12
   3  -146.31555    156.489        0.0092         0.072      11

VASP's OSZICAR for KTi2N3, on the final 6×4×4 k-mesh:
       N       E                     dE             d eps       ncg     rms          rms(c)
DAV:   1    -0.146321621241E+03   -0.14632E+03   -0.24582E+00  6512   0.160E+01    0.205E+00
DAV:   2    -0.146318954466E+03    0.26668E-02   -0.18019E-01  6944   0.617E+00    0.122E+00
DAV:   3    -0.146320478672E+03   -0.15242E-02   -0.29110E-02  6888   0.232E+00    0.719E-01
DAV:   4    -0.146321215215E+03   -0.73654E-03   -0.51106E-03  6712   0.106E+00    0.113E-01
DAV:   5    -0.146321305076E+03   -0.89861E-04   -0.10715E-03  6736   0.361E-01    0.340E-02
DAV:   6    -0.146321318313E+03   -0.13237E-04   -0.14116E-04  7392   0.126E-01    0.131E-02
DAV:   7    -0.146321321349E+03   -0.30362E-05   -0.16872E-05  4168   0.443E-02
   1 F= -.14632132E+03 E0= -.14632132E+03  d E =-.236018E-24

N, as DFT relaxed it:
P42/mnm; a 3.963, b 3.963, c 5.140, α 90.0, β 90.0, γ 90.0
N 4f 0.902 0.902 0.000
N–N contacts of 1.10 Å.

The relaxation of N on the coarser k-mesh, printed by the script:
step  energy/eV  volume/Å³  force/(eV/Å)  pressure/GPa  cycles
   1  -36.09055     89.163        0.7985          0.74       8
   2   -36.0929     87.388        0.8177         0.817       9
   3  -36.09998     82.655        0.3877         0.419       8
   4  -36.10111     82.069        0.0048        -0.115       8
   5  -36.10132     81.142        0.0217        -0.126       8
   6  -36.10168     80.093        0.0029        -0.033       7
   7  -36.10164     80.718        0.0047        -0.097       9

VASP's OSZICAR for N, on the final 8×8×7 k-mesh:
       N       E                     dE             d eps       ncg     rms          rms(c)
DAV:   1    -0.361053631932E+02   -0.36105E+02   -0.62533E-01  2880   0.129E+01    0.654E-01
DAV:   2    -0.361016075842E+02    0.37556E-02   -0.13183E-02  3856   0.107E+00    0.344E-01
DAV:   3    -0.361016013584E+02    0.62258E-05   -0.34395E-03  4232   0.624E-01    0.723E-02
DAV:   4    -0.361016443122E+02   -0.42954E-04   -0.12937E-04  4576   0.113E-01    0.242E-02
DAV:   5    -0.361016557763E+02   -0.11464E-04   -0.96922E-06  3792   0.270E-02    0.373E-03
DAV:   6    -0.361016569984E+02   -0.12221E-05   -0.75123E-07  3240   0.107E-02    0.120E-03
DAV:   7    -0.361016577201E+02   -0.72174E-06   -0.36363E-07  3216   0.700E-03
   1 F= -.36101658E+02 E0= -.36101658E+02  d E =-.258984E-11

TiS2, as DFT relaxed it:
P-3m1; a 3.419, b 3.419, c 5.723, α 90.0, β 90.0, γ 120.0
Ti 1a 0.000 0.000 0.000
S 2d 0.333 0.667 0.244
Ti has 6 S at 2.42 Å.

The relaxation of TiS2 on the coarser k-mesh, printed by the script:
step  energy/eV  volume/Å³  force/(eV/Å)  pressure/GPa  cycles
   1  -35.07077     61.354        0.0881        -0.659      10
   2  -35.07858     60.132        0.0723        -0.163       9
   3   -35.0929     57.914        0.0214         0.431      11
   4  -35.09306      57.94         0.008         0.185      11

VASP's OSZICAR for TiS2, on the final 8×8×4 k-mesh:
       N       E                     dE             d eps       ncg     rms          rms(c)
DAV:   1    -0.353470625563E+02   -0.35347E+02   -0.25910E+00  2960   0.130E+01    0.311E+00
DAV:   2    -0.352733250497E+02    0.73738E-01   -0.39106E+00  3296   0.155E+01    0.328E+00
DAV:   3    -0.351136456454E+02    0.15968E+00   -0.14863E+00  3296   0.945E+00    0.869E-01
DAV:   4    -0.351136548737E+02   -0.92283E-05   -0.10537E-01  3424   0.226E+00    0.376E-01
DAV:   5    -0.351116685784E+02    0.19863E-02   -0.95055E-03  3664   0.674E-01    0.862E-02
DAV:   6    -0.351116234075E+02    0.45171E-04   -0.59038E-04  3472   0.222E-01    0.272E-02
DAV:   7    -0.351116263101E+02   -0.29026E-05   -0.14377E-04  3664   0.104E-01    0.146E-02
DAV:   8    -0.351116250331E+02    0.12770E-05   -0.91421E-06  3232   0.328E-02    0.502E-03
DAV:   9    -0.351116258069E+02   -0.77375E-06   -0.12877E-06  2592   0.142E-02
   1 F= -.35111626E+02 E0= -.35111626E+02  d E =-.105310E-06

The lowest states of the two searches for Ti5N6, in the potential:
group  atoms  Å³/atom  meV/atom
P-1       22     9.98       0.0
C2/m      11     9.92       0.5
C2/m      11     9.92       0.5
P-1       22     9.98       0.7
P-1       22     9.93       2.0
C2/m      22     9.98       3.4
P-1       22     9.97       6.3
P-1       22     9.97       6.3
C2/m      22     9.98       8.5
C2/m      11     9.90       9.7
C2/m      22     9.94       9.8
P-1       22     9.98      10.8

The lowest of them:
P-1; a 5.937, b 6.564, c 6.625, α 72.7, β 76.8, γ 63.7
Ti 2i 0.545 0.072 0.162
Ti 2i 0.620 0.257 0.499
Ti 2i 0.293 0.578 0.156
Ti 2i 0.882 0.742 0.491
Ti 2i 0.036 0.116 0.157
N 2i 0.749 0.497 0.511
N 2i 0.076 0.161 0.835
N 1f 0.500 0.000 0.500
N 1b 0.000 0.000 0.500
N 2i 0.662 0.329 0.168
N 2i 0.188 0.315 0.186
N 2i 0.399 0.845 0.164
Ti has 6 N at 1.96–2.18 Å; Ti–Ti contacts of 2.82–3.03 Å.

The lowest states of the two searches for Ti7N8, in the potential:
group  atoms  Å³/atom  meV/atom
C2/m      15     9.78       0.0
C2/m      15     9.78       0.0
P-1       15     9.78       0.3
P-1       30     9.78       0.9
P-1       30     9.78       4.8
Cmmm      15     9.78       5.0
P-1       30     9.77       5.2
P-1       30     9.78       5.3
Fmmm      15     9.78       5.9
Fmmm      15     9.78       5.9
P-1       30     9.82      10.8
C2/m      15     9.80      13.5

The lowest of them:
C2/m; a 10.252, b 5.938, c 5.121, α 90.0, β 109.7, γ 90.0
Ti 2c 0.000 0.000 0.500
Ti 4f 0.250 0.750 0.500
Ti 4g 0.000 0.258 0.000
Ti 4i 0.759 0.500 0.028
N 4i 0.871 0.500 0.760
N 4i 0.376 0.500 0.749
N 8j 0.128 0.760 0.758
Ti has 6 N at 2.02–2.12 Å; Ti–Ti contacts of 2.86–3.02 Å.

The lowest states of the two searches for Ti4N5, in the potential:
group  atoms  Å³/atom  meV/atom
C2/m       9    10.23       0.0
C2/m       9    10.23       0.0
P-1       18    10.14       3.0
P-1       18    10.14       3.0
C2/m      18    10.27      11.4
C2/m      18    10.27      11.4
I4/m       9    10.06      13.9
I4/m       9    10.06      13.9
P-1       18    10.14      14.1
P-1       18    10.13      15.7
P-1       18    10.13      15.7
P-1       18    10.13      19.0

The lowest of them:
C2/m; a 9.886, b 2.952, c 7.397, α 90.0, β 121.4, γ 90.0
Ti 4i 0.914 0.000 0.618
Ti 4i 0.227 0.500 0.815
N 4i 0.883 0.000 0.116
N 4i 0.697 0.000 0.307
N 2d 0.000 0.500 0.500
Ti has 6 N at 1.94–2.24 Å; Ti–Ti contacts of 2.89–3.03 Å.

The lowest states of the two searches for KTi3N4, in the potential:
group  atoms  Å³/atom  meV/atom
R-3m      16    11.01       0.0
R-3m      16    11.01       0.0
P3m1      24    11.01       2.5
R3m       24    11.03       7.8
R-3m       8    11.01       9.1
R-3m       8    11.01       9.1
R3m       16    11.04      10.7
R3m       24    11.00      12.7
R3m       16    10.99      14.7
R3m       16    10.99      14.7
P3m1      24    11.04      14.8
R3m       24    11.04      17.2

The lowest of them:
R-3m; a 3.023, b 3.023, c 66.778, α 90.0, β 90.0, γ 120.0
K 6c 0.000 0.000 0.935
Ti 6c 0.333 0.667 0.851
Ti 6c 0.667 0.333 0.889
Ti 6c 0.000 0.000 0.686
N 6c 0.333 0.667 0.903
N 6c 0.333 0.667 0.797
N 3b 0.667 0.333 0.833
N 6c 0.667 0.333 0.966
N 3a 0.000 0.000 0.000
K has 6 N at 2.72–2.74 Å; Ti has 6 N at 1.98–2.19 Å; Ti–Ti contacts of 2.93–3.02 Å.

The lowest states of the two searches for KTi4N5, in the potential:
group  atoms  Å³/atom  meV/atom
R-3m      20    10.68       0.0
R-3m      20    10.67       0.0
R-3m      10    10.67       0.3
R-3m      10    10.67       0.3
R-3m      20    10.67       4.6
R-3m      20    10.68       4.6
P3m1      20    10.70       7.9
P3m1      20    10.70       8.4
R3m       20    10.70       8.5
P3m1      20    10.70      12.4
R3m       10    10.72      16.4
R3m       20    10.70      16.6

The lowest of them:
R-3m; a 3.015, b 3.015, c 81.384, α 90.0, β 90.0, γ 120.0
K 6c 0.000 0.000 0.053
Ti 6c 0.333 0.667 0.211
Ti 6c 0.667 0.333 0.182
Ti 6c 0.333 0.667 0.016
Ti 6c 0.667 0.333 0.091
N 3b 0.333 0.667 0.167
N 3a 0.000 0.000 0.000
N 6c 0.000 0.000 0.107
N 6c 0.333 0.667 0.254
N 6c 0.667 0.333 0.137
N 6c 0.000 0.000 0.306
K has 6 N at 2.72–2.74 Å; Ti has 6 N at 1.98–2.19 Å; Ti–Ti contacts of 2.95–3.01 Å.

The lowest states of the two searches for KTi5N7, in the potential:
group  atoms  Å³/atom  meV/atom
Cm        13    11.51       0.0
Cm        13    11.51       0.0
C2/m      26    11.65       1.8
P-1       26    11.61       7.3
Amm2      13    11.82       8.0
Amm2      13    11.82       8.0
P-1       26    11.54      17.7
P-1       26    11.54      17.7
P1        26    12.84      19.2
P1        26    13.02      24.1
P1        26    13.02      24.5
Amm2      26    11.45      30.9

The lowest of them:
Cm; a 12.889, b 2.974, c 9.772, α 90.0, β 127.0, γ 90.0
K 2a 0.530 0.500 0.686
Ti 2a 0.176 0.500 0.233
Ti 2a 0.911 0.000 0.955
Ti 2a 0.274 0.000 0.074
Ti 2a 0.753 0.000 0.588
Ti 2a 0.514 0.500 0.337
N 2a 0.116 0.000 0.069
N 2a 0.341 0.500 0.266
N 2a 0.857 0.500 0.781
N 2a 0.221 0.000 0.424
N 2a 0.583 0.000 0.507
N 2a 0.747 0.000 0.927
N 2a 0.473 0.000 0.154
K has 5 N at 2.68–3.20 Å; Ti has 5 or 6 N at 1.82–2.26 Å; Ti–Ti contacts of 2.86–3.02 Å.

The lowest states of the two searches for Ti2SN2, in the potential:
group    atoms  Å³/atom  meV/atom
P63/mmc     10    11.86       0.0
P63/mmc     10    11.86       0.0
Immm         5    13.60      18.4
Immm         5    13.60      18.4
Cmce        20    12.11      19.4
P21/c       20    12.11      19.5
P-1         30    12.21      24.7
P-3m1        5    11.93      25.3
P-3m1        5    11.93      25.3
Fmm2        15    12.29      27.9
R3m         30    12.06      39.5
R3m         30    12.08      45.4

The lowest of them:
P63/mmc; a 3.378, b 3.378, c 11.996, α 90.0, β 90.0, γ 120.0
Ti 4f 0.667 0.333 0.399
S 2b 0.000 0.000 0.750
N 4f 0.667 0.333 0.569
Ti has 7 S/N at 1.99–2.64 Å.

The lowest states of the two searches for KTi2SN2, in the potential:
group  atoms  Å³/atom  meV/atom
P21/m     24    16.14       0.0
P21/m     24    16.18       0.0
C2/m      12    15.34      22.6
C2/m      12    15.33      22.6
Amm2      24    17.29      28.4
Pm        24    15.81      41.0
P1        48    16.50      60.4
Pm        24    15.30      67.4
Cm        48    16.37      67.6
Cm        48    16.56      71.0
C2/m      12    14.01      82.3
Cm        12    15.70      83.9

The lowest of them:
P21/m; a 7.828, b 4.171, c 12.033, α 90.0, β 99.6, γ 90.0
K 2e 0.156 0.250 0.114
K 2e 0.356 0.750 0.897
Ti 2e 0.040 0.250 0.655
Ti 2e 0.223 0.250 0.420
Ti 2e 0.264 0.750 0.580
Ti 2e 0.532 0.250 0.625
S 2e 0.909 0.750 0.154
S 2e 0.423 0.750 0.184
N 2e 0.262 0.250 0.588
N 2e 0.217 0.750 0.412
N 2e 0.966 0.250 0.368
N 2e 0.475 0.250 0.403
K has 5 S at 2.94–3.40 Å; Ti has 5 S/N at 1.99–2.27 Å; Ti–Ti contacts of 2.82–2.96 Å.

The lowest states of the two searches for K2Ti4SN5, in the potential:
group  atoms  Å³/atom  meV/atom
P1        48    16.25       0.0
P1        48    16.39       0.9
P1        48    16.39       1.5
P1        48    16.38       2.6
P1        48    14.77      27.2
P1        48    14.79      29.7
R3        24    15.25      78.1
P1        24    15.74      83.9
R3        24    15.74      84.1
P1        24    15.96     102.4
P1        24    14.86     109.9
P1        24    16.15     115.8

The lowest of them:
P1; a 5.196, b 5.961, c 25.316, α 90.4, β 95.7, γ 90.1
K 0.368 0.300 0.930
K 0.885 0.769 0.921
K 0.000 0.984 0.767
K 0.527 0.352 0.208
K 0.458 0.291 0.064
K 0.959 0.792 0.067
K 0.524 0.430 0.762
K 0.985 0.866 0.212
Ti 0.176 0.123 0.336
Ti 0.607 0.128 0.535
Ti 0.327 0.130 0.639
Ti 0.394 0.375 0.440
Ti 0.678 0.372 0.337
Ti 0.106 0.378 0.535
Ti 0.828 0.381 0.640
Ti 0.894 0.125 0.440
Ti 0.176 0.621 0.336
Ti 0.607 0.627 0.535
Ti 0.325 0.632 0.638
Ti 0.395 0.875 0.439
Ti 0.674 0.872 0.335
Ti 0.108 0.878 0.535
Ti 0.824 0.880 0.638
Ti 0.895 0.626 0.440
S 0.990 0.307 0.135
S 0.836 0.249 0.866
S 0.422 0.792 0.995
S 0.051 0.485 0.826
N 0.538 0.123 0.392
N 0.464 0.379 0.582
N 0.676 0.132 0.674
N 0.330 0.371 0.303
N 0.251 0.126 0.487
N 0.038 0.374 0.392
N 0.963 0.129 0.582
N 0.177 0.381 0.673
N 0.826 0.121 0.301
N 0.751 0.376 0.487
N 0.538 0.625 0.392
N 0.464 0.879 0.583
N 0.674 0.633 0.673
N 0.325 0.871 0.301
N 0.251 0.627 0.487
N 0.038 0.874 0.392
N 0.963 0.629 0.582
N 0.173 0.881 0.673
N 0.826 0.620 0.301
N 0.750 0.876 0.487
K has 4 to 6 S/N at 2.70–3.50 Å; Ti has 6 N at 1.91–2.27 Å; S–S contacts of 2.13 Å; Ti–Ti contacts of 2.95–3.01 Å.

The lowest states of the two searches for KTi3Al4SN8, in the potential:
group  atoms  Å³/atom  meV/atom
P1        34    12.29       0.0
P1        34    12.29       0.9
P1        34    12.33       1.6
P1        34    12.29       2.9
P1        34    12.85      10.2
P1        34    12.05      11.1
P1        51    11.14      76.9
Cm        34    11.13      78.3
P1        34    11.69      81.4
Cm        34    11.39      86.8
R3m       17    11.24      87.7
P1        34    11.70      87.7

The lowest of them:
P1; a 3.103, b 5.311, c 25.470, α 84.6, β 90.0, γ 90.0
K 0.257 0.806 0.933
K 0.257 0.121 0.794
Ti 0.755 0.927 0.054
Ti 0.271 0.029 0.157
Ti 0.757 0.314 0.668
Ti 0.259 0.425 0.052
Ti 0.739 0.529 0.156
Ti 0.257 0.814 0.671
Al 0.257 0.235 0.467
Al 0.757 0.113 0.368
Al 0.757 0.823 0.269
Al 0.757 0.025 0.566
Al 0.757 0.735 0.466
Al 0.257 0.613 0.368
Al 0.257 0.323 0.269
Al 0.257 0.528 0.566
S 0.757 0.592 0.822
S 0.757 0.353 0.889
N 0.757 0.058 0.492
N 0.257 0.267 0.393
N 0.257 0.647 0.294
N 0.754 0.856 0.196
N 0.265 0.730 0.109
N 0.257 0.103 0.021
N 0.257 0.466 0.692
N 0.757 0.350 0.589
N 0.257 0.559 0.492
N 0.757 0.767 0.392
N 0.757 0.147 0.294
N 0.260 0.354 0.195
N 0.748 0.231 0.109
N 0.757 0.609 0.021
N 0.757 0.971 0.696
N 0.257 0.850 0.591
K has 9 S/N at 2.84–3.49 Å; Ti has 4 or 6 N at 1.87–2.31 Å; Al has 4 N at 1.87–1.89 Å; S–S contacts of 2.01 Å; Ti–Ti contacts of 3.03 Å.

The lowest states of the two searches for K2Ti3Al4SN7, in the potential:
group  atoms  Å³/atom  meV/atom
R3m       17    12.33       0.0
R3m       17    12.33       0.1
P3m1      17    12.34       0.7
P3m1      17    12.34       0.7
R3m       17    12.34       0.9
R3m       17    12.34       1.8
R3m       34    12.34       3.6
P3m1      17    12.34       4.6
R3m       17    12.34       5.0
R3m       17    12.35       9.1
P3m1      17    12.35       9.5
P3m1      17    12.34      12.0

The lowest of them:
R3m; a 3.121, b 3.121, c 74.559, α 90.0, β 90.0, γ 120.0
K 3a 0.333 0.667 0.230
K 3a 0.000 0.000 0.325
Ti 3a 0.000 0.000 0.090
Ti 3a 0.667 0.333 0.272
Ti 3a 0.667 0.333 0.057
Al 3a 0.000 0.000 0.162
Al 3a 0.667 0.333 0.194
Al 3a 0.667 0.333 0.129
Al 3a 0.000 0.000 0.029
S 3a 0.333 0.667 0.294
N 3a 0.000 0.000 0.136
N 3a 0.000 0.000 0.202
N 3a 0.667 0.333 0.103
N 3a 0.000 0.000 0.260
N 3a 0.333 0.667 0.073
N 3a 0.667 0.333 0.022
N 3a 0.667 0.333 0.168
K has 6 S/N at 2.76–2.97 Å; Ti has 3 or 6 S/N at 1.99–2.45 Å; Al has 3 or 4 N at 1.87–1.94 Å.

The lowest states of the two searches for KTi2AlN4, in the potential:
group  atoms  Å³/atom  meV/atom
P3m1      16    11.36       0.0
R3m       16    11.36       0.6
R3m       16    11.36       0.9
R3m       32    11.37       4.1
R3m       16    11.37       6.6
R3m       16    11.37       6.9
R3m       16    11.37       8.1
R3m       16    11.37       8.1
Cm        32    11.38      11.7
Cm        32    11.38      14.6
Cm        32    11.40      18.2
Cm        16    11.40      20.9

The lowest of them:
P3m1; a 3.059, b 3.059, c 22.440, α 90.0, β 90.0, γ 120.0
K 1a 0.000 0.000 0.363
K 1a 0.000 0.000 0.975
Ti 1b 0.333 0.667 0.229
Ti 1c 0.667 0.333 0.500
Ti 1c 0.667 0.333 0.112
Ti 1b 0.333 0.667 0.617
Al 1b 0.333 0.667 0.854
Al 1c 0.667 0.333 0.744
N 1b 0.333 0.667 0.767
N 1b 0.333 0.667 0.072
N 1c 0.667 0.333 0.271
N 1a 0.000 0.000 0.559
N 1a 0.000 0.000 0.171
N 1c 0.667 0.333 0.880
N 1c 0.667 0.333 0.657
N 1b 0.333 0.667 0.459
K has 6 N at 2.71–2.79 Å; Ti has 6 N at 1.98–2.21 Å; Al has 4 N at 1.84–1.96 Å.
